# More states and competing phases in DFT: Li2Pb3XeO9

DFT here is VASP in r²SCAN+rVV10.

Li4Pb7O16, as DFT relaxed it:
Pc; a 6.103, b 10.231, c 11.100, α 90.0, β 95.7, γ 90.0
Li 2a 0.012 0.700 0.132
Li 2a 0.072 0.048 0.153
Li 2a 0.334 0.888 0.248
Li 2a 0.748 0.866 0.045
Pb 2a 0.042 0.371 0.140
Pb 2a 0.271 0.124 0.408
Pb 2a 0.547 0.618 0.146
Pb 2a 0.297 0.618 0.393
Pb 2a 0.791 0.371 0.387
Pb 2a 0.536 0.131 0.134
Pb 2a 0.803 0.873 0.377
O 2a 0.811 0.044 0.055
O 2a 0.242 0.207 0.214
O 2a 0.505 0.783 0.452
O 2a 0.324 0.967 0.082
O 2a 0.322 0.468 0.069
O 2a 0.071 0.464 0.314
O 2a 0.753 0.286 0.208
O 2a 0.525 0.270 0.473
O 2a 0.015 0.711 0.462
O 2a 0.278 0.709 0.220
O 2a 0.838 0.543 0.073
O 2a 0.576 0.524 0.323
O 2a 0.553 0.029 0.313
O 2a 0.993 0.221 0.473
O 2a 0.764 0.780 0.205
O 2a 0.081 0.971 0.314
Li has 4 O at 1.81–2.05 Å; Pb has 6 O at 2.12–2.32 Å.

The relaxation of Li4Pb7O16 on the coarser k-mesh, printed by the script:
step    energy/eV  volume/Å³  force/(eV/Å)  pressure/GPa  cycles
   1  -1064.68686    671.777        0.3814         4.358       9
   2  -1064.96711    689.404         0.028         0.214      22
   3  -1064.96856    690.636        0.0412        -0.004      11
   4  -1064.97296     691.08        0.0215        -0.132      11
   5  -1064.97742    691.136        0.0325        -0.164      11
   6  -1064.97915    690.685         0.066        -0.271      12
   7  -1064.98603    689.728        0.0548         -0.11      10
   8  -1064.98728     688.43        0.0447         0.141      10
   9  -1064.98799    688.774        0.0509        -0.007      11
  10  -1064.98746     689.61         0.035        -0.066      10

VASP's OSZICAR for Li4Pb7O16, on the final 4×3×2 k-mesh:
       N       E                     dE             d eps       ncg     rms          rms(c)
DAV:   1    -0.106513501915E+04   -0.10651E+04   -0.77974E+00  9210   0.204E+01    0.344E+00
DAV:   2    -0.106513988487E+04   -0.48657E-02   -0.10985E+00 11625   0.766E+00    0.234E+00
DAV:   3    -0.106514381884E+04   -0.39340E-02   -0.11769E-01 11760   0.221E+00    0.107E+00
DAV:   4    -0.106514622214E+04   -0.24033E-02   -0.24757E-02 10965   0.125E+00    0.214E-01
DAV:   5    -0.106514637877E+04   -0.15662E-03   -0.47828E-03 11085   0.501E-01    0.841E-02
DAV:   6    -0.106514637308E+04    0.56866E-05   -0.52588E-04 11700   0.182E-01    0.390E-02
DAV:   7    -0.106514633965E+04    0.33429E-04   -0.10228E-04  8370   0.776E-02    0.150E-02
DAV:   8    -0.106514632519E+04    0.14463E-04   -0.22371E-05  5040   0.428E-02
   1 F= -.10651463E+04 E0= -.10651463E+04  d E =-.229983E-18

Li2Pb2O5, as DFT relaxed it:
P-1; a 5.496, b 5.861, c 7.910, α 108.4, β 92.1, γ 114.7
Li 2i 0.449 0.402 0.828
Li 2i 0.278 0.452 0.524
Pb 2i 0.208 0.889 0.370
Pb 2i 0.169 0.860 0.889
O 2i 0.218 0.263 0.027
O 2i 0.018 0.881 0.630
O 2i 0.845 0.516 0.259
O 2i 0.473 0.726 0.442
O 2i 0.402 0.892 0.138
Li has 4 or 5 O at 1.85–2.27 Å; Pb has 6 O at 2.11–2.34 Å.

The relaxation of Li2Pb2O5 on the coarser k-mesh, printed by the script:
step   energy/eV  volume/Å³  force/(eV/Å)  pressure/GPa  cycles
   1  -321.94892    210.649        0.3829         3.944       7
   2  -322.02698    215.058        0.0318          0.19      12
   3  -322.02764    215.439        0.0131        -0.015      13

VASP's OSZICAR for Li2Pb2O5, on the final 5×5×3 k-mesh:
       N       E                     dE             d eps       ncg     rms          rms(c)
DAV:   1    -0.322012779068E+03   -0.32201E+03   -0.30188E+00  9504   0.184E+01    0.213E+00
DAV:   2    -0.322023879046E+03   -0.11100E-01   -0.29661E-01 12224   0.570E+00    0.144E+00
DAV:   3    -0.322026759658E+03   -0.28806E-02   -0.25905E-02 11440   0.188E+00    0.671E-01
DAV:   4    -0.322028245073E+03   -0.14854E-02   -0.67374E-03 12296   0.811E-01    0.858E-02
DAV:   5    -0.322028298733E+03   -0.53660E-04   -0.90766E-04 12384   0.307E-01    0.617E-02
DAV:   6    -0.322028306793E+03   -0.80605E-05   -0.99632E-05 10056   0.152E-01    0.194E-02
DAV:   7    -0.322028319785E+03   -0.12992E-04   -0.28622E-05  8304   0.364E-02    0.528E-03
DAV:   8    -0.322028323690E+03   -0.39046E-05   -0.21942E-06  5096   0.233E-02
   1 F= -.32202832E+03 E0= -.32202832E+03  d E =-.183791E-36

Li2Pb3O7, as DFT relaxed it:
P63; a 8.212, b 8.212, c 5.025, α 90.0, β 90.0, γ 120.0
Li 2a 0.000 0.000 0.453
Li 2b 0.667 0.333 0.905
Pb 6c 0.117 0.400 0.962
O 6c 0.512 0.891 0.210
O 6c 0.943 0.167 0.204
O 2b 0.667 0.333 0.269
Li has 4 or 6 O at 1.83–2.08 Å; Pb has 6 O at 2.11–2.27 Å.

The relaxation of Li2Pb3O7 on the coarser k-mesh, printed by the script:
step   energy/eV  volume/Å³  force/(eV/Å)  pressure/GPa  cycles
   1  -462.43891    285.548        0.3371         4.483       9
   2  -462.56268    292.917        0.0197         0.248      14
   3  -462.56371    293.456        0.0182        -0.027      10

VASP's OSZICAR for Li2Pb3O7, on the final 5×3×3 k-mesh:
       N       E                     dE             d eps       ncg     rms          rms(c)
DAV:   1    -0.462654469102E+03   -0.46265E+03   -0.31508E+00  3024   0.182E+01    0.261E+00
DAV:   2    -0.462593838637E+03    0.60630E-01   -0.41354E-01  4104   0.619E+00    0.151E+00
DAV:   3    -0.462597650729E+03   -0.38121E-02   -0.65526E-02  3856   0.214E+00    0.795E-01
DAV:   4    -0.462599119483E+03   -0.14688E-02   -0.75252E-03  3816   0.947E-01    0.236E-01
DAV:   5    -0.462599484238E+03   -0.36475E-03   -0.10217E-03  4016   0.269E-01    0.477E-02
DAV:   6    -0.462599473516E+03    0.10722E-04   -0.95515E-05  3632   0.112E-01    0.258E-02
DAV:   7    -0.462599449798E+03    0.23718E-04   -0.23019E-05  2384   0.540E-02    0.856E-03
DAV:   8    -0.462599437261E+03    0.12538E-04   -0.10506E-05  1616   0.366E-02    0.230E-03
DAV:   9    -0.462599435324E+03    0.19370E-05   -0.67281E-06  1584   0.257E-02
   1 F= -.46259944E+03 E0= -.46259944E+03  d E =-.113834E-10

Li4Pb3O8, as DFT relaxed it:
P1; a 6.073, b 6.169, c 9.779, α 82.6, β 83.0, γ 73.4
Li 0.837 0.263 0.284
Li 0.431 0.038 0.465
Li 0.358 0.940 0.083
Li 0.970 0.140 0.035
Li 0.035 0.763 0.903
Li 0.005 0.432 0.455
Li 0.235 0.868 0.317
Li 0.662 0.126 0.884
Pb 0.220 0.258 0.763
Pb 0.505 0.523 0.519
Pb 0.358 0.393 0.139
Pb 0.610 0.639 0.875
Pb 0.773 0.786 0.227
Pb 0.891 0.918 0.614
O 0.684 0.334 0.015
O 0.493 0.451 0.740
O 0.551 0.962 0.741
O 0.725 0.834 0.010
O 0.517 0.570 0.285
O 0.447 0.059 0.256
O 0.287 0.707 0.004
O 0.248 0.221 0.978
O 0.230 0.834 0.510
O 0.994 0.989 0.212
O 0.033 0.466 0.256
O 0.271 0.312 0.543
O 0.985 0.055 0.789
O 0.955 0.595 0.763
O 0.796 0.233 0.485
O 0.745 0.743 0.472
Li has 3 to 5 O at 1.82–2.35 Å (uncounted ones from 2.30); Pb has 6 O at 2.06–2.37 Å.

The relaxation of Li4Pb3O8 on the coarser k-mesh, printed by the script:
step   energy/eV  volume/Å³  force/(eV/Å)  pressure/GPa  cycles
   1  -503.33989    339.024        0.3881         3.784       9
   2  -503.45987    346.046        0.0398         0.181      12
   3  -503.46088    346.797        0.0382         0.044      11

VASP's OSZICAR for Li4Pb3O8, on the final 4×4×3 k-mesh:
       N       E                     dE             d eps       ncg     rms          rms(c)
DAV:   1    -0.503524258236E+03   -0.50352E+03   -0.39822E+00 10208   0.194E+01    0.297E+00
DAV:   2    -0.503523209177E+03    0.10491E-02   -0.52545E-01 12984   0.707E+00    0.194E+00
DAV:   3    -0.503526507264E+03   -0.32981E-02   -0.67898E-02 12288   0.216E+00    0.627E-01
DAV:   4    -0.503527285328E+03   -0.77806E-03   -0.96390E-03 12280   0.109E+00    0.161E-01
DAV:   5    -0.503527387500E+03   -0.10217E-03   -0.15822E-03 12688   0.408E-01    0.564E-02
DAV:   6    -0.503527384084E+03    0.34163E-05   -0.19334E-04 12096   0.133E-01    0.270E-02
DAV:   7    -0.503527359917E+03    0.24167E-04   -0.42015E-05  8672   0.625E-02    0.731E-03
DAV:   8    -0.503527356571E+03    0.33460E-05   -0.94026E-06  5616   0.379E-02
   1 F= -.50352736E+03 E0= -.50352736E+03  d E =-.623420E-48

Li2Pb5O11, as DFT relaxed it:
P1; a 6.004, b 7.873, c 10.536, α 88.3, β 80.8, γ 72.2
Li 0.557 0.227 0.857
Li 0.442 0.578 0.815
Li 0.555 0.874 0.754
Li 0.312 0.953 0.001
Pb 0.480 0.621 0.154
Pb 0.928 0.833 0.972
Pb 0.053 0.499 0.685
Pb 0.003 0.415 0.337
Pb 0.954 0.340 0.982
Pb 0.065 0.000 0.694
Pb 0.536 0.212 0.525
Pb 0.483 0.142 0.163
Pb 0.535 0.703 0.511
Pb 0.007 0.919 0.333
O 0.661 0.429 0.441
O 0.820 0.119 0.050
O 0.420 0.348 0.707
O 0.058 0.567 0.890
O 0.345 0.413 0.234
O 0.588 0.859 0.085
O 0.309 0.192 0.992
O 0.692 0.638 0.685
O 0.851 0.490 0.165
O 0.954 0.269 0.779
O 0.586 0.489 0.970
O 0.247 0.867 0.854
O 0.192 0.717 0.617
O 0.132 0.806 0.131
O 0.642 0.073 0.334
O 0.758 0.971 0.815
O 0.168 0.347 0.506
O 0.876 0.697 0.399
O 0.139 0.140 0.268
O 0.423 0.979 0.597
O 0.368 0.765 0.339
O 0.901 0.055 0.525
Li has 3 to 5 O at 1.82–2.34 Å; Pb has 6 O at 2.11–2.28 Å.

The relaxation of Li2Pb5O11 on the coarser k-mesh, printed by the script:
step   energy/eV  volume/Å³  force/(eV/Å)  pressure/GPa  cycles
   1  -742.21851    455.765        0.3732         4.562       9
   2  -742.40108    466.031        0.0998         0.144      11
   3  -742.40383    470.612        0.0658        -0.512      12
   4  -742.41802    468.097        0.0194          0.03      11

VASP's OSZICAR for Li2Pb5O11, on the final 4×3×3 k-mesh:
       N       E                     dE             d eps       ncg     rms          rms(c)
DAV:   1    -0.742408372097E+03   -0.74241E+03   -0.51450E+00 10088   0.209E+01    0.253E+00
DAV:   2    -0.742419844752E+03   -0.11473E-01   -0.81041E-01 12848   0.836E+00    0.175E+00
DAV:   3    -0.742423277524E+03   -0.34328E-02   -0.74171E-02 12424   0.231E+00    0.939E-01
DAV:   4    -0.742425838839E+03   -0.25613E-02   -0.19447E-02 12488   0.130E+00    0.191E-01
DAV:   5    -0.742426172233E+03   -0.33339E-03   -0.40795E-03 11928   0.623E-01    0.794E-02
DAV:   6    -0.742426165512E+03    0.67209E-05   -0.35159E-04 12984   0.259E-01    0.381E-02
DAV:   7    -0.742426165815E+03   -0.30276E-06   -0.10378E-04  8680   0.117E-01
   1 F= -.74242617E+03 E0= -.74242617E+03  d E =-.309865E-16

Li2Pb3O8, as DFT relaxed it:
P2/m; a 5.165, b 3.341, c 9.744, α 90.0, β 102.8, γ 90.0
Li 2m 0.299 0.000 0.062
Pb 2n 0.891 0.500 0.243
Pb 1g 0.500 0.000 0.500
O 2m 0.332 0.000 0.861
O 2n 0.677 0.500 0.411
O 2m 0.159 0.000 0.325
O 2n 0.895 0.500 0.935
Li has 4 O at 1.89–2.00 Å; Pb has 6 O at 2.15–2.26 Å; O–O contacts of 1.47 Å.

The relaxation of Li2Pb3O8 on the coarser k-mesh, printed by the script:
step   energy/eV  volume/Å³  force/(eV/Å)  pressure/GPa  cycles
   1  -236.56638    160.072        0.4297         4.067      10
   2  -236.62851    163.478        0.1156        -0.149      12
   3  -236.63646    165.062        0.0696        -0.586      13
   4  -236.64122    164.015        0.0102         0.097      11

VASP's OSZICAR for Li2Pb3O8, on the final 7×5×3 k-mesh:
       N       E                     dE             d eps       ncg     rms          rms(c)
DAV:   1    -0.236663351552E+03   -0.23666E+03   -0.20247E+00  6344   0.179E+01    0.207E+00
DAV:   2    -0.236639657431E+03    0.23694E-01   -0.23107E-01  7952   0.685E+00    0.125E+00
DAV:   3    -0.236641233635E+03   -0.15762E-02   -0.36571E-02  7984   0.211E+00    0.776E-01
DAV:   4    -0.236642748377E+03   -0.15147E-02   -0.90755E-03  7480   0.807E-01    0.122E-01
DAV:   5    -0.236642540823E+03    0.20755E-03   -0.10594E-03  8416   0.420E-01    0.379E-02
DAV:   6    -0.236642543014E+03   -0.21912E-05   -0.24102E-04  7200   0.134E-01    0.220E-02
DAV:   7    -0.236642539695E+03    0.33189E-05   -0.19263E-05  5488   0.706E-02
   1 F= -.23664254E+03 E0= -.23664254E+03  d E =-.180171E-13

Li2Pb3O5, as DFT relaxed it:
P-1; a 5.321, b 7.105, c 8.624, α 108.8, β 97.5, γ 99.1
Li 2i 0.843 0.646 0.390
Li 2i 0.943 0.008 0.638
Pb 2i 0.603 0.253 0.464
Pb 2i 0.125 0.303 0.170
Pb 2i 0.442 0.768 0.157
O 2i 0.493 0.524 0.660
O 2i 0.136 0.689 0.293
O 2i 0.670 0.937 0.766
O 2i 0.309 0.101 0.587
O 2i 0.965 0.268 0.382
Li has 4 or 5 O at 1.89–2.16 Å; Pb has 3 to 7 O at 2.14–2.59 Å.

The relaxation of Li2Pb3O5 on the coarser k-mesh, printed by the script:
step   energy/eV  volume/Å³  force/(eV/Å)  pressure/GPa  cycles
   1  -435.87309    295.633        0.4365         2.458       9
   2  -435.87666    301.573        0.4397         1.921      12
   3  -435.94032    299.671        0.0479         0.068      13
   4  -435.94206    297.513         0.017         0.141      10
   5  -435.94281    298.935         0.009        -0.034      11

VASP's OSZICAR for Li2Pb3O5, on the final 5×4×3 k-mesh:
       N       E                     dE             d eps       ncg     rms          rms(c)
DAV:   1    -0.435952711893E+03   -0.43595E+03   -0.27965E+00  9128   0.181E+01    0.219E+00
DAV:   2    -0.435938102150E+03    0.14610E-01   -0.40647E-01 11752   0.748E+00    0.139E+00
DAV:   3    -0.435941272639E+03   -0.31705E-02   -0.51540E-02 11272   0.189E+00    0.642E-01
DAV:   4    -0.435943239166E+03   -0.19665E-02   -0.68465E-03 11112   0.116E+00    0.151E-01
DAV:   5    -0.435943276948E+03   -0.37781E-04   -0.12200E-03 12464   0.471E-01    0.392E-02
DAV:   6    -0.435943270120E+03    0.68279E-05   -0.36644E-04 11160   0.188E-01    0.175E-02
DAV:   7    -0.435943278041E+03   -0.79214E-05   -0.22292E-05  7152   0.800E-02    0.641E-03
DAV:   8    -0.435943273560E+03    0.44814E-05   -0.54664E-06  4952   0.266E-02
   1 F= -.43594327E+03 E0= -.43594327E+03  d E =-.555345E-82

Li2Pb3XeO6, as DFT relaxed it:
P-1; a 6.332, b 6.372, c 11.984, α 92.1, β 94.5, γ 116.6
Li 2i 0.224 0.186 0.932
Li 2i 0.595 0.574 0.799
Pb 2i 0.936 0.936 0.318
Pb 2i 0.119 0.587 0.875
Pb 2i 0.367 0.917 0.125
Xe 2i 0.667 0.322 0.476
O 2i 0.019 0.736 0.016
O 2i 0.518 0.229 0.020
O 2i 0.760 0.895 0.777
O 2i 0.231 0.599 0.209
O 2i 0.258 0.928 0.805
O 2i 0.737 0.618 0.201
Li has 3 or 4 O at 1.88–2.29 Å; Pb has 3 or 6 O at 2.09–2.34 Å.

The relaxation of Li2Pb3XeO6 on the coarser k-mesh, printed by the script:
step   energy/eV  volume/Å³  force/(eV/Å)  pressure/GPa  cycles
   1  -495.22036    418.908        0.3445         2.308      10
   2  -495.25372    427.335        0.3497         1.282      14
   3  -495.30478    429.333        0.0373          0.05      13
   4   -495.3079    429.452        0.0314        -0.048      11

VASP's OSZICAR for Li2Pb3XeO6, on the final 4×4×2 k-mesh:
       N       E                     dE             d eps       ncg     rms          rms(c)
DAV:   1    -0.495348427921E+03   -0.49535E+03   -0.34948E+00  6800   0.189E+01    0.233E+00
DAV:   2    -0.495343669613E+03    0.47583E-02   -0.51907E-01  8680   0.810E+00    0.146E+00
DAV:   3    -0.495339838655E+03    0.38310E-02   -0.88519E-02  8744   0.276E+00    0.516E-01
DAV:   4    -0.495340587715E+03   -0.74906E-03   -0.20623E-02  8512   0.157E+00    0.166E-01
DAV:   5    -0.495340449654E+03    0.13806E-03   -0.38088E-03  8208   0.616E-01    0.787E-02
DAV:   6    -0.495340267667E+03    0.18199E-03   -0.10881E-03  8864   0.273E-01    0.476E-02
DAV:   7    -0.495340162644E+03    0.10502E-03   -0.21276E-04  8536   0.161E-01    0.170E-02
DAV:   8    -0.495340132740E+03    0.29904E-04   -0.78723E-05  7256   0.641E-02    0.137E-02
DAV:   9    -0.495340120381E+03    0.12359E-04   -0.44946E-05  7056   0.512E-02    0.510E-03
DAV:  10    -0.495340119883E+03    0.49754E-06   -0.71296E-06  3888   0.330E-02
   1 F= -.49534012E+03 E0= -.49534012E+03  d E =-.102983E-36

Li2Pb3XeO7, as DFT relaxed it:
P1; a 6.675, b 7.771, c 8.918, α 87.9, β 68.0, γ 84.0
Li 0.518 0.353 0.592
Li 0.677 0.856 0.092
Li 0.017 0.353 0.592
Li 0.175 0.857 0.095
Pb 0.327 0.644 0.342
Pb 0.910 0.943 0.594
Pb 0.076 0.644 0.844
Pb 0.826 0.644 0.342
Pb 0.411 0.943 0.594
Pb 0.575 0.644 0.844
Xe 0.984 0.197 0.020
Xe 0.411 0.193 0.167
O 0.800 0.848 0.845
O 0.944 0.710 0.093
O 0.189 0.744 0.593
O 0.870 0.480 0.792
O 0.070 0.480 0.392
O 0.138 0.117 0.593
O 0.553 0.845 0.343
O 0.302 0.846 0.845
O 0.444 0.711 0.094
O 0.688 0.745 0.593
O 0.370 0.476 0.797
O 0.575 0.476 0.388
O 0.638 0.117 0.594
O 0.051 0.848 0.342
Li has 3 or 4 O at 1.92–2.07 Å; Pb has 6 O at 2.12–2.30 Å.

The relaxation of Li2Pb3XeO7 on the coarser k-mesh, printed by the script:
step   energy/eV  volume/Å³  force/(eV/Å)  pressure/GPa  cycles
   1  -505.92912    418.958        0.3489         2.774       9
   2  -505.94757     426.06        0.3545         2.069      11
   3  -506.02539    428.825        0.1234         0.408      13
   4  -506.03117    425.969        0.1185        -0.092      12
   5   -506.0387    425.025        0.0651         0.023      11
   6  -506.04218    426.654        0.0226         0.004      11

VASP's OSZICAR for Li2Pb3XeO7, on the final 4×3×3 k-mesh:
       N       E                     dE             d eps       ncg     rms          rms(c)
DAV:   1    -0.506060803382E+03   -0.50606E+03   -0.44268E+00  6448   0.188E+01    0.231E+00
DAV:   2    -0.506082413048E+03   -0.21610E-01   -0.55129E-01  8928   0.663E+00    0.160E+00
DAV:   3    -0.506085297883E+03   -0.28848E-02   -0.47453E-02  8696   0.201E+00    0.917E-01
DAV:   4    -0.506087608550E+03   -0.23107E-02   -0.14674E-02  8912   0.998E-01    0.145E-01
DAV:   5    -0.506087876270E+03   -0.26772E-03   -0.22547E-03  9024   0.417E-01    0.759E-02
DAV:   6    -0.506087897830E+03   -0.21561E-04   -0.33681E-04  8976   0.170E-01    0.317E-02
DAV:   7    -0.506087915274E+03   -0.17444E-04   -0.63016E-05  7408   0.749E-02    0.133E-02
DAV:   8    -0.506087916689E+03   -0.14147E-05   -0.11698E-05  4232   0.319E-02
   1 F= -.50608792E+03 E0= -.50608792E+03  d E =-.116258-117
